# A search for the voltage window for S1: Ho2Re3H18

Its self-consistent runs, the preliminary ones and those for corrections included. Energies and band edges depend on the cutoff and k-points, and different programs and functionals share no zero
| Program | Functional | Cutoff (eV) | Cell | Å³/atom | k-points | Energy (eV) | Pressure (GPa) | Largest force (eV/Å) |
| --- | --- | --- | --- | --- | --- | --- | --- | --- |
| VASP | r2scan+rvv10 (spin) | 500 | H2 | 11.780 | 30 | −6.81535 |  | 0.0908 |
| VASP | r2scan+rvv10 | 600 | H2 | 12.342 | 18 | −6.82594 | −0.005 | 0.0026 |
| VASP | r2scan+rvv10 | 600 | H2 | 92.853 | 18 | −6.81724 | 0.263 | 0.1970 |
| VASP | r2scan+rvv10 | 600 | H2 | 9.983 | 6 | −6.82698 | 0.057 | 0.0300 |
| VASP | r2scan+rvv10 | 600 | H2 | 14.254 | 22 | −6.82505 | −0.001 | 0.0010 |
| VASP | r2scan+rvv10 | 600 | H2 | 11.617 | 18 | −6.82567 | −0.029 | 0.0146 |
| VASP | r2scan+rvv10 (spin, 4f in the core) | 500 | Ho6H18 | 9.370 | 7 | −275.00282 |  | 0.0249 |
| VASP | r2scan+rvv10 (4f in the core) | 600 | Ho6H18 | 9.184 | 12 | −275.09322 | 0.017 | 0.0077 |
| VASP | r2scan+rvv10 (4f in the core) | 600 | Ho6H18 | 9.184 | 24 | −275.09274 | −0.050 | 0.0194 |
| VASP | r2scan+rvv10 (4f in the core) | 600 | Ho6H18 | 9.184 | 19 | −275.09224 | −0.052 | 0.0181 |
| VASP | r2scan+rvv10 (spin) | 500 | Re8H1 | 13.350 | 12 | −434.31283 |  | 0.3173 |
| VASP | r2scan+rvv10 | 600 | Re8H1 | 13.187 | 14 | −434.35715 | 0.061 | 0.0054 |
| VASP | r2scan+rvv10 (spin) | 500 | Re8H1 | 13.187 | 31 | −434.25997 |  | 0.2995 |
| VASP | r2scan+rvv10 | 500 | Re8H1 | 13.187 | 31 | −434.25997 |  | 0.2996 |
| VASP | r2scan+rvv10 | 600 | Re8H1 | 13.187 | 56 | −434.33522 | −0.160 | 0.2633 |
| VASP | r2scan+rvv10 | 600 | Re8H1 | 13.212 | 56 | −434.36117 | −0.028 | 0.0090 |
| VASP | r2scan+rvv10 (spin) | 500 | H4 | 16.113 | 15 | −13.61795 |  | 0.0800 |
| VASP | r2scan+rvv10 | 600 | H4 | 82.450 | 12 | −13.63370 | 0.179 | 0.0943 |
| VASP | r2scan+rvv10 (spin) | 500 | H4 | 13.946 | 24 | −13.63070 |  | 0.0919 |
| VASP | r2scan+rvv10 | 600 | H4 | 11.518 | 16 | −13.65658 | 0.007 | 0.0061 |
| VASP | r2scan+rvv10 | 600 | H4 | 12.527 | 18 | −13.65718 | −0.003 | 0.0024 |
| VASP | r2scan+rvv10 | 600 | H4 | 12.527 | 80 | −13.65719 | −0.222 | 0.0023 |
| VASP | r2scan+rvv10 (spin) | 500 | Li6Re3H27 | 7.298 | 10 | −286.92209 |  | 0.4882 |
| VASP | r2scan+rvv10 | 600 | Li6Re3H27 | 7.670 | 6 | −287.22178 | −0.014 | 0.0219 |
| VASP | r2scan+rvv10 | 600 | Li6Re3H27 | 7.670 | 27 | −287.22248 | −0.137 | 0.0263 |
